# Phonons of Ge in DFT: BaTi4Ge8

Calculated with VASP (r²SCAN+rVV10) and phonopy.

## The displacements

| Run | Atom | Displacement (Å) | Energy above the undisplaced cell (meV) | Restoring force over displacement (eV/Å²) | Electronic steps |
| --- | --- | --- | --- | --- | --- |
| 1 | Ge 1 | −0.0107 −0.0053 −0.0160 | 2.49 | 11.631 | 24 |
| 2 | Ge 1 | 0.0107 0.0053 0.0160 | 2.49 | 11.992 | 28 |

## The run that the report quotes

```
DAV:  22    -0.537728273751E+03    0.78549E-04   -0.20570E-05  7056   0.146E-01    0.775E-02
DAV:  23    -0.537728236762E+03    0.36989E-04   -0.49543E-05  5408   0.189E-01    0.814E-02
DAV:  24    -0.537728246694E+03   -0.99316E-05   -0.37834E-05  5236   0.130E-01    0.518E-02
DAV:  25    -0.537728257918E+03   -0.11225E-04   -0.20941E-06  3060   0.685E-02    0.449E-02
DAV:  26    -0.537728274353E+03   -0.16435E-04   -0.34344E-06  3644   0.947E-02    0.270E-02
DAV:  27    -0.537728270272E+03    0.40810E-05   -0.47701E-06  4268   0.838E-02    0.207E-02
DAV:  28    -0.537728270508E+03   -0.23637E-06   -0.19648E-06  3180   0.145E-02
   1 F= -.53772827E+03 E0= -.53772827E+03  d E =-.463168E-24
```

```
  FREE ENERGIE OF THE ION-ELECTRON SYSTEM (eV)
  ---------------------------------------------------
  free  energy   TOTEN  =      -537.72827051 eV

  energy  without entropy=     -537.72827051  energy(sigma->0) =     -537.72827051
 POSITION                                       TOTAL-FORCE (eV/Angst)
 -----------------------------------------------------------------------------------
     -5.64481     -2.82240     -8.46721        -0.129512     -0.064883     -0.191152
      5.65550     -0.00000     -5.65550        -0.001660      0.000462      0.002474
      5.65550      2.82775     -2.82775         0.000152      0.000300      0.000356
     -2.82775     -2.82775     -5.65550         0.003900      0.000165      0.003509
      8.48325      0.00000     -2.82775         0.004643     -0.004822      0.004300
      2.82775      0.00000     -8.48325        -0.001141      0.000640     -0.005662
      0.00000     -2.82775     -2.82775        -0.006441      0.003386      0.004543
      2.82775     -2.82775      0.00000         0.001912     -0.002516     -0.006608
      0.00000     -5.65550     -5.65550        -0.001561      0.001208      0.001111
      2.82775     -5.65550     -2.82775         0.000538      0.000159      0.000423
     -2.82775      0.00000     -8.48325         0.002015      0.000852     -0.003711
      0.00000     -0.00000     -5.65550        -0.001168     -0.000994      0.000470
      5.65550     -5.65550     -0.00000        -0.002550     -0.000150     -0.002938
      2.82775      0.00000     -2.82775         0.000247     -0.001158      0.000183
      5.65550      0.00000      0.00000         0.000244      0.000236      0.000620
      2.82775     -2.82775     -5.65550        -0.000837     -0.002002      0.001141
      5.65550     -2.82775     -2.82775        -0.000392     -0.000209     -0.000247
      0.00000      2.82775     -8.48325        -0.005786     -0.002526      0.000009
      2.82775      2.82775     -5.65550         0.000688     -0.000042      0.000317
      8.48325     -2.82775      0.00000         0.004981      0.003913     -0.006835
      1.41387     -9.89712     -4.24162         0.077319      0.073721      0.081461
      7.06937      1.41387     -4.24162         0.001396      0.002387      0.000546
      7.06937      4.24162     -1.41387         0.000519      0.000703      0.002852
     -1.41387     -1.41387     -4.24162         0.000806     -0.000244     -0.000132
      4.24162     -7.06937      1.41387         0.052719     -0.037991      0.058069
      4.24162      1.41387     -7.06937        -0.000790      0.000307     -0.000974
      1.41387     -1.41387     -1.41387        -0.012652      0.026584      0.035604
     -1.41387     -4.24162     -7.06937        -0.000506     -0.000571     -0.001206
      1.41387     -4.24162     -4.24162         0.001954      0.002147      0.001092
      4.24162     -4.24162     -1.41387         0.002145     -0.001094      0.002473
     -1.41387      1.41387     -7.06937         0.001483     -0.001721      0.002429
      1.41387      1.41387     -4.24162         0.000360      0.000109      0.000662
      7.06937     -4.24162      1.41387         0.000247      0.001052      0.002558
      4.24162      1.41387     -1.41387        -0.000279     -0.001481     -0.000955
      1.41387     -1.41387     -7.06937         0.000232      0.000711      0.000430
      4.24162     -1.41387     -4.24162         0.000049     -0.000447     -0.000250
      7.06937     -1.41387     -1.41387        -0.001102      0.000066     -0.000490
      1.41387      4.24162     -7.06937        -0.000949     -0.000411      0.000213
      4.24162      4.24162     -4.24162        -0.000040     -0.000481     -0.000462
      4.24162     -4.24162     -7.06937         0.008817      0.004636      0.013778
 -----------------------------------------------------------------------------------
    total drift:                               -0.000015      0.003768      0.001699
```

## Frequencies at the wave vectors that the supercell holds, in THz

(0.300, 0.350, 0.450): 2.15 2.61 5.25 7.62 8.51 8.59

(0.000, 0.500, 0.500): 2.37 2.37 7.20 7.20 8.16 8.16

(0.200, −0.100, 0.300): 2.54 2.67 4.81 7.94 8.31 8.46

(0.200, 0.400, −0.200): 3.08 3.36 5.60 6.86 8.25 8.29

(0.500, −0.250, 0.250): 3.39 3.39 6.17 6.17 8.23 8.23
